# A search for the first reaction for F3-1: MnVFeCl8

Its self-consistent runs, the preliminary ones and those for corrections included. Energies and band edges depend on the program, functional, cutoff and k-points
| Program | Functional | Cutoff (eV) | Cell | Å³/atom | k-points | Energy (eV) | Pressure (GPa) | Largest force (eV/Å) |
| --- | --- | --- | --- | --- | --- | --- | --- | --- |
| VASP | r2scan+rvv10 (spin) | 500 | Fe2Cl6 | 23.639 | 5 | −72.81501 |  | 1.9935 |
| VASP | r2scan+rvv10 (spin) | 600 | Fe2Cl6 | 23.053 | 5 | −74.01605 | −0.038 | 0.0074 |
| VASP | r2scan+rvv10 (spin) | 600 | Fe2Cl6 | 22.939 | 6 | −74.01601 | −0.054 | 0.0102 |
| VASP | r2scan+rvv10 | 500 | Fe2Cl6 | 22.939 | 5 | −70.11770 |  | 1.3716 |
| VASP | r2scan+rvv10 (spin) | 500 | Fe2Cl6 | 22.939 | 5 | −73.87431 |  | 0.0053 |
| VASP | r2scan+rvv10 (spin) | 500 | Fe2Cl6 | 22.939 | 5 | −73.87351 |  | 0.0837 |
| VASP | r2scan+rvv10 (spin) | 500 | Fe4Cl12 | 22.939 | 4 | −147.77369 |  | 0.0050 |
| VASP | r2scan+rvv10 (spin) | 500 | Fe2Cl6 | 22.939 | 8 | −73.87409 |  | 0.0057 |
| VASP | r2scan+rvv10 (spin) | 500 | Fe4Cl12 | 22.939 | 4 | −147.74417 |  | 0.0846 |
| VASP | r2scan+rvv10 (spin) | 600 | Fe2Cl6 | 22.939 | 19 | −74.01646 | −0.262 | 0.0858 |
| VASP | r2scan+rvv10 (spin) | 600 | Fe4Cl12 | 22.939 | 10 | −148.05863 | −0.059 | 0.0073 |
| VASP | r2scan+rvv10 (spin) | 500 | Fe2Cl6 | 23.639 | 15 | −72.81536 |  | 1.9939 |
| VASP | r2scan+rvv10 (spin) | 500 | Fe2Cl6 | 23.639 | 15 | −72.89613 |  | 1.8177 |
| VASP | r2scan+rvv10 (spin) | 500 | Fe4Cl12 | 23.639 | 9 | −145.63544 |  | 1.9978 |
| VASP | r2scan+rvv10 (spin) | 500 | Fe2Cl6 | 23.639 | 18 | −72.81483 |  | 1.9933 |
| VASP | r2scan+rvv10 (spin) | 600 | Fe4Cl12 | 22.828 | 4 | −148.06061 | 0.024 | 0.0078 |
| VASP | r2scan+rvv10 (spin) | 600 | Fe4Cl12 | 22.706 | 4 | −148.05944 | 0.000 | 0.0036 |
| VASP | r2scan+rvv10 (spin) | 500 | Mn1Cl2 | 24.195 | 10 | −32.47869 |  | 0.0380 |
| VASP | r2scan+rvv10 (spin) | 600 | Mn1Cl2 | 22.569 | 8 | −32.50898 | 0.082 | 0.0157 |
| VASP | r2scan+rvv10 (spin) | 600 | Mn1Cl2 | 22.553 | 8 | −32.50903 | 0.002 | 0.0006 |
| VASP | r2scan+rvv10 (spin) | 500 | Mn2Cl4 | 22.553 | 13 | −64.99451 |  | 0.0136 |
| VASP | r2scan+rvv10 (spin) | 500 | Mn1Cl2 | 22.553 | 10 | −32.49599 |  | 0.0049 |
| VASP | r2scan+rvv10 (spin) | 500 | Mn2Cl4 | 22.553 | 8 | −64.99296 |  | 0.0046 |
| VASP | r2scan+rvv10 (spin) | 500 | Mn1Cl2 | 22.553 | 16 | −32.49585 |  | 0.0043 |
| VASP | r2scan+rvv10 (spin) | 500 | Mn2Cl4 | 22.553 | 21 | −64.99562 |  | 0.0139 |
| VASP | r2scan+rvv10 (spin) | 500 | Mn1Cl2 | 22.553 | 20 | −32.49615 |  | 0.0044 |
| VASP | r2scan+rvv10 (spin) | 500 | Mn4Cl8 | 22.553 | 13 | −129.99299 |  | 0.0293 |
| VASP | r2scan+rvv10 (spin) | 600 | Mn1Cl2 | 22.553 | 40 | −32.50900 | 0.149 | 0.0008 |
| VASP | r2scan+rvv10 (spin) | 500 | V2Cl6 | 25.586 | 10 | −79.27034 |  | 0.1857 |
| VASP | r2scan+rvv10 (spin) | 600 | V2Cl6 | 22.482 | 10 | −79.49332 | 0.004 | 0.0061 |
| VASP | r2scan+rvv10 (spin) | 600 | V2Cl6 | 22.504 | 10 | −79.49309 | −0.001 | 0.0041 |
| VASP | r2scan+rvv10 (spin) | 600 | V2Cl6 | 22.504 | 64 | −79.49449 | 0.080 | 0.0032 |
| VASP | r2scan+rvv10 | 500 | V2Cl6 | 22.504 | 22 | −76.93563 |  | 0.1501 |
| VASP | r2scan+rvv10 (spin) | 500 | V2Cl6 | 22.504 | 22 | −79.44857 |  | 0.0051 |
| VASP | r2scan+rvv10 (spin) | 500 | V2Cl6 | 22.504 | 22 | −79.39976 |  | 0.1959 |
| VASP | r2scan+rvv10 (spin) | 500 | V4Cl12 | 22.504 | 14 | −158.87704 |  | 0.0313 |
| VASP | r2scan+rvv10 (spin) | 500 | V2Cl6 | 22.504 | 24 | −79.44858 |  | 0.0041 |
| VASP | r2scan+rvv10 (spin) | 500 | V4Cl12 | 22.504 | 14 | −158.84172 |  | 0.0554 |
| VASP | r2scan+rvv10 (spin) | 500 | V4Cl12 | 22.504 | 12 | −158.89643 |  | 0.0048 |
| VASP | r2scan+rvv10 (spin) | 500 | V4Cl12 | 22.504 | 16 | −158.87524 |  | 0.0350 |
| VASP | r2scan+rvv10 (spin) | 600 | V2Cl6 | 22.504 | 39 | −79.49437 | 0.079 | 0.0037 |
| VASP | r2scan+rvv10 (spin) | 500 | Fe6Cl18 | 25.217 | 3 | −221.18071 |  | 0.1863 |
| VASP | r2scan+rvv10 (spin) | 600 | Fe6Cl18 | 23.077 | 3 | −222.03299 | −0.077 | 0.0079 |
| VASP | r2scan+rvv10 (spin) | 600 | Fe6Cl18 | 22.957 | 3 | −222.03415 | −0.021 | 0.0095 |
| VASP | r2scan+rvv10 | 500 | Fe6Cl18 | 22.957 | 3 | −210.38600 |  | 1.3853 |
| VASP | r2scan+rvv10 (spin) | 500 | Fe6Cl18 | 22.957 | 3 | −221.60553 |  | 0.0132 |
| VASP | r2scan+rvv10 (spin) | 500 | Fe6Cl18 | 22.957 | 3 | −221.59610 |  | 0.0898 |
| VASP | r2scan+rvv10 (spin) | 500 | Fe6Cl18 | 22.957 | 4 | −221.62916 |  | 0.0142 |
| VASP | r2scan+rvv10 (spin) | 600 | Fe6Cl18 | 22.957 | 17 | −222.06373 | 0.003 | 0.0123 |
| VASP | r2scan+rvv10 (spin) | 500 | Fe6Cl18 | 25.217 | 9 | −221.18269 |  | 0.1881 |
| VASP | r2scan+rvv10 (spin) | 500 | Fe6Cl18 | 25.217 | 9 | −221.09900 |  | 0.2598 |
| VASP | r2scan+rvv10 (spin) | 500 | Fe6Cl18 | 25.217 | 17 | −221.18735 |  | 0.1936 |
| VASP | r2scan+rvv10 (spin) | 500 | Mn3V1Cl8 | 25.228 | 7 | −129.81503 |  | 0.0451 |
| VASP | r2scan+rvv10 (spin) | 600 | Mn3V1Cl8 | 22.423 | 7 | −130.03988 | −0.002 | 0.0121 |
| VASP | r2scan+rvv10 (spin) | 600 | Mn3V1Cl8 | 22.337 | 7 | −130.04489 | 0.006 | 0.0041 |
| VASP | r2scan+rvv10 (spin) | 500 | Mn3V1Cl8 | 22.337 | 7 | −130.05174 |  | 0.0410 |
| VASP | r2scan+rvv10 (spin) | 500 | Mn3V1Cl8 | 22.337 | 7 | −129.98259 |  | 0.0047 |
| VASP | r2scan+rvv10 (spin) | 500 | Mn3V1Cl8 | 22.337 | 10 | −130.01030 |  | 0.0221 |
| VASP | r2scan+rvv10 (spin) | 500 | Mn6V2Cl16 | 22.337 | 6 | −259.98140 |  | 0.0106 |
| VASP | r2scan+rvv10 (spin) | 500 | Mn3V1Cl8 | 22.337 | 12 | −129.98291 |  | 0.0053 |
| VASP | r2scan+rvv10 (spin) | 500 | Mn6V2Cl16 | 22.337 | 6 | −260.11676 |  | 0.0396 |
| VASP | r2scan+rvv10 (spin) | 600 | Mn3V1Cl8 | 22.115 | 7 | −130.12163 | 0.035 | 0.0145 |
| VASP | r2scan+rvv10 (spin) | 600 | Mn6V2Cl16 | 22.119 | 4 | −260.24784 | 0.023 | 0.0126 |
| VASP | r2scan+rvv10 (spin) | 500 | Mn3V1Cl8 | 25.228 | 17 | −129.81549 |  | 0.0464 |
| VASP | r2scan+rvv10 (spin) | 500 | Mn3V1Cl8 | 25.228 | 17 | −129.85047 |  | 0.0459 |
| VASP | r2scan+rvv10 (spin) | 500 | Mn3V1Cl8 | 25.228 | 17 | −129.86613 |  | 0.0595 |
| VASP | r2scan+rvv10 (spin) | 500 | Mn3V1Cl8 | 25.228 | 17 | −129.83308 |  | 0.0435 |
| VASP | r2scan+rvv10 (spin) | 500 | V1Cl6Mn1 | 27.952 | 14 | −78.43890 |  | 0.1915 |
| VASP | r2scan+rvv10 (spin) | 600 | V1Cl6Mn1 | 22.985 | 14 | −78.69381 | 0.025 | 0.0109 |
| VASP | r2scan+rvv10 (spin) | 600 | V1Cl6Mn1 | 22.985 | 14 | −78.69352 | 0.002 | 0.0043 |
| VASP | r2scan+rvv10 (spin) | 600 | V1Cl6Mn1 | 22.985 | 100 | −78.69376 | 0.107 | 0.0047 |
| VASP | r2scan+rvv10 (spin) | 500 | V1Cl6Mn1 | 22.985 | 31 | −78.55842 |  | 0.3965 |
| VASP | r2scan+rvv10 (spin) | 500 | V1Cl6Mn1 | 22.985 | 31 | −78.65576 |  | 0.0070 |
| VASP | r2scan+rvv10 (spin) | 500 | V2Cl12Mn2 | 22.985 | 16 | −157.30830 |  | 0.0333 |
| VASP | r2scan+rvv10 (spin) | 500 | V1Cl6Mn1 | 22.985 | 31 | −78.65570 |  | 0.0072 |
| VASP | r2scan+rvv10 (spin) | 500 | V2Cl12Mn2 | 22.985 | 16 | −157.23431 |  | 0.2678 |
| VASP | r2scan+rvv10 (spin) | 500 | V1Cl6Mn1 | 22.985 | 31 | −78.65576 |  | 0.0068 |
| VASP | r2scan+rvv10 (spin) | 500 | V2Cl12Mn2 | 22.985 | 20 | −157.30061 |  | 0.0208 |
| VASP | r2scan+rvv10 (spin) | 500 | V1Cl6Mn1 | 22.985 | 36 | −78.65564 |  | 0.0071 |
| VASP | r2scan+rvv10 (spin) | 500 | V2Cl12Mn2 | 22.985 | 20 | −157.30206 |  | 0.0336 |
| VASP | r2scan+rvv10 (spin) | 500 | V2Cl12Mn2 | 22.985 | 20 | −157.21816 |  | 0.2893 |
| VASP | r2scan+rvv10 (spin) | 600 | V1Cl6Mn1 | 22.990 | 14 | −78.62723 | −0.071 | 0.0308 |
| VASP | r2scan+rvv10 (spin) | 600 | V1Cl6Mn1 | 22.985 | 63 | −78.69373 | 0.106 | 0.0047 |
| VASP | r2scan+rvv10 (spin) | 600 | V1Cl6Mn1 | 22.990 | 63 | −78.62768 | 0.034 | 0.0311 |
| VASP | r2scan+rvv10 (spin) | 500 | V1Cl6Mn1 | 27.952 | 38 | −78.43879 |  | 0.1913 |
| VASP | r2scan+rvv10 (spin) | 500 | V1Cl6Mn1 | 27.952 | 38 | −78.34471 |  | 0.3670 |
| VASP | r2scan+rvv10 (spin) | 500 | V2Cl12Mn2 | 27.952 | 22 | −156.87803 |  | 0.1927 |
| VASP | r2scan+rvv10 (spin) | 500 | V1Cl6Mn1 | 27.952 | 42 | −78.43894 |  | 0.1913 |
| VASP | r2scan+rvv10 (spin) | 500 | Mn2Cl6 | 25.170 | 5 | −77.27524 |  | 0.0605 |
| VASP | r2scan+rvv10 (spin) | 600 | Mn2Cl6 | 22.748 | 10 | −77.42331 | 0.033 | 0.0037 |
| VASP | r2scan+rvv10 (spin) | 600 | Mn2Cl6 | 22.687 | 10 | −77.42309 | −0.004 | 0.0010 |
| VASP | r2scan+rvv10 (spin) | 500 | Mn2Cl6 | 22.687 | 18 | −77.23897 |  | 0.0415 |
| VASP | r2scan+rvv10 (spin) | 500 | Mn2Cl6 | 22.687 | 18 | −77.38580 |  | 0.0040 |
| VASP | r2scan+rvv10 (spin) | 500 | Mn4Cl12 | 22.687 | 9 | −154.68195 |  | 0.0520 |
| VASP | r2scan+rvv10 (spin) | 500 | Mn4Cl12 | 22.687 | 9 | −154.55050 |  | 0.0691 |
| VASP | r2scan+rvv10 (spin) | 500 | Mn4Cl12 | 22.687 | 34 | −154.65778 |  | 0.2711 |
| VASP | r2scan+rvv10 (spin) | 500 | Mn2Cl6 | 22.687 | 24 | −77.38571 |  | 0.0053 |
| VASP | r2scan+rvv10 (spin) | 500 | Mn4Cl12 | 22.687 | 28 | −154.68908 |  | 0.2329 |
| VASP | r2scan+rvv10 (spin) | 500 | Mn2Cl6 | 22.687 | 20 | −77.38666 |  | 0.0053 |
| VASP | r2scan+rvv10 (spin) | 500 | Mn2Cl6 | 22.683 | 36 | −77.38092 |  | 0.1359 |
| VASP | r2scan+rvv10 (spin) | 500 | Mn2Cl6 | 22.687 | 14 | −77.38573 |  | 0.0087 |
| VASP | r2scan+rvv10 (spin) | 500 | Mn2Cl6 | 22.683 | 36 | −77.38312 |  | 0.1658 |
| VASP | r2scan+rvv10 (spin) | 500 | Mn2Cl6 | 22.683 | 36 | −77.29580 |  | 0.7417 |
| VASP | r2scan+rvv10 (spin) | 500 | Mn2Cl6 | 22.683 | 36 | −77.30451 |  | 0.7702 |
| VASP | r2scan+rvv10 (spin) | 600 | Mn2Cl6 | 22.840 | 26 | −77.76916 | 0.025 | 0.0120 |
| VASP | r2scan+rvv10 (spin) | 500 | Mn2Cl6 | 25.170 | 15 | −77.27675 |  | 0.0590 |
| VASP | r2scan+rvv10 (spin) | 500 | Mn2Cl6 | 25.170 | 15 | −77.14027 |  | 0.0755 |
| VASP | r2scan+rvv10 (spin) | 500 | Mn4Cl12 | 25.170 | 9 | −154.52790 |  | 0.0574 |
| VASP | r2scan+rvv10 (spin) | 500 | Mn2Cl6 | 25.170 | 18 | −77.27559 |  | 0.0595 |
| VASP | r2scan+rvv10 (spin) | 500 | Mn2Cl6 | 22.840 | 26 | −77.67620 |  | 0.0670 |
| VASP | r2scan+rvv10 (spin) | 500 | Mn2Cl6 | 22.840 | 26 | −77.73881 |  | 0.0139 |
| VASP | r2scan+rvv10 (spin) | 500 | Mn4Cl12 | 22.840 | 13 | −155.39897 |  | 0.0690 |
| VASP | r2scan+rvv10 (spin) | 500 | Mn1Fe2Cl8 | 31.571 | 8 | −105.63683 |  | 0.0737 |
| VASP | r2scan+rvv10 (spin) | 600 | Mn1Fe2Cl8 | 25.958 | 5 | −106.05357 | 0.040 | 0.0085 |
| VASP | r2scan+rvv10 (spin) | 600 | Mn1Fe2Cl8 | 25.608 | 8 | −106.06134 | −0.015 | 0.0044 |
| VASP | r2scan+rvv10 (spin) | 500 | Mn1Fe2Cl8 | 25.608 | 8 | −106.12119 |  | 0.2194 |
| VASP | r2scan+rvv10 (spin) | 500 | Mn1Fe2Cl8 | 25.608 | 8 | −105.90133 |  | 0.0160 |
| VASP | r2scan+rvv10 (spin) | 500 | Mn1Fe2Cl8 | 25.608 | 8 | −106.03639 |  | 0.3490 |
| VASP | r2scan+rvv10 (spin) | 500 | Mn2Fe4Cl16 | 25.608 | 4 | −212.05610 |  | 0.1766 |
| VASP | r2scan+rvv10 (spin) | 500 | Mn2Fe4Cl16 | 25.608 | 6 | −212.28363 |  | 0.2206 |
| VASP | r2scan+rvv10 (spin) | 500 | Mn1Fe2Cl8 | 25.608 | 9 | −105.90224 |  | 0.0162 |
| VASP | r2scan+rvv10 (spin) | 500 | Mn2Fe4Cl16 | 25.608 | 10 | −212.26252 |  | 0.2210 |
| VASP | r2scan+rvv10 (spin) | 500 | Mn1Fe2Cl8 | 25.608 | 13 | −105.90204 |  | 0.0162 |
| VASP | r2scan+rvv10 (spin) | 500 | Mn2Fe4Cl16 | 25.608 | 4 | −212.03402 |  | 0.1732 |
| VASP | r2scan+rvv10 (spin) | 600 | Mn2Fe4Cl16 | 25.016 | 5 | −212.67282 | −0.003 | 0.0107 |
| VASP | r2scan+rvv10 (spin) | 500 | Mn1Fe2Cl8 | 31.571 | 17 | −105.63605 |  | 0.0738 |
| VASP | r2scan+rvv10 (spin) | 500 | Mn1Fe2Cl8 | 31.571 | 17 | −105.82440 |  | 0.1913 |
| VASP | r2scan+rvv10 (spin) | 500 | Mn2Fe4Cl16 | 31.571 | 9 | −211.51089 |  | 0.1224 |
| VASP | r2scan+rvv10 (spin) | 500 | Mn1Fe2Cl8 | 31.571 | 18 | −105.63615 |  | 0.0737 |
| VASP | r2scan+rvv10 (spin) | 500 | Mn2V1Cl6 | 25.112 | 9 | −97.36431 |  | 0.0296 |
| VASP | r2scan+rvv10 (spin) | 600 | Mn2V1Cl6 | 22.340 | 6 | −97.53576 | −0.079 | 0.0124 |
| VASP | r2scan+rvv10 (spin) | 600 | Mn2V1Cl6 | 22.258 | 9 | −97.53794 | 0.012 | 0.0024 |
| VASP | r2scan+rvv10 (spin) | 500 | Mn2V1Cl6 | 22.258 | 9 | −97.54053 |  | 0.1163 |
| VASP | r2scan+rvv10 (spin) | 500 | Mn2V1Cl6 | 22.258 | 9 | −97.48996 |  | 0.0065 |
| VASP | r2scan+rvv10 (spin) | 500 | Mn2V1Cl6 | 22.258 | 9 | −97.51937 |  | 0.1428 |
| VASP | r2scan+rvv10 (spin) | 500 | Mn4V2Cl12 | 22.258 | 10 | −195.06799 |  | 0.0753 |
| VASP | r2scan+rvv10 (spin) | 500 | Mn2V1Cl6 | 22.258 | 13 | −97.49003 |  | 0.0065 |
| VASP | r2scan+rvv10 (spin) | 500 | Mn4V2Cl12 | 22.258 | 6 | −195.08547 |  | 0.0729 |
| VASP | r2scan+rvv10 (spin) | 500 | Mn2V1Cl6 | 22.258 | 11 | −97.48994 |  | 0.0063 |
| VASP | r2scan+rvv10 (spin) | 500 | Mn4V2Cl12 | 22.258 | 6 | −195.08341 |  | 0.0708 |
| VASP | r2scan+rvv10 (spin) | 500 | Mn2V1Cl6 | 22.258 | 9 | −97.48975 |  | 0.0062 |
| VASP | r2scan+rvv10 (spin) | 600 | Mn2V1Cl6 | 22.258 | 36 | −97.58912 | −0.144 | 0.1119 |
| VASP | r2scan+rvv10 (spin) | 500 | Mn2V1Cl6 | 25.112 | 28 | −97.36429 |  | 0.0300 |
| VASP | r2scan+rvv10 (spin) | 500 | Mn2V1Cl6 | 25.112 | 28 | −97.40177 |  | 0.1157 |
| VASP | r2scan+rvv10 (spin) | 500 | Mn2V1Cl6 | 25.112 | 28 | −97.38515 |  | 0.1185 |
| VASP | r2scan+rvv10 (spin) | 500 | V1Cl2O1 | 20.496 | 17 | −40.75347 |  | 0.0169 |
| VASP | r2scan+rvv10 (spin) | 600 | V1Cl2O1 | 18.208 | 17 | −40.83056 | 0.051 | 0.0026 |
| VASP | r2scan+rvv10 (spin) | 600 | V1Cl2O1 | 18.191 | 17 | −40.83061 | −0.002 | 0.0019 |
| VASP | r2scan+rvv10 (spin) | 600 | V1Cl2O1 | 18.191 | 59 | −40.83183 | 0.091 | 0.0033 |
| VASP | r2scan+rvv10 | 500 | V1Cl2O1 | 18.191 | 32 | −40.30450 |  | 0.1149 |
| VASP | r2scan+rvv10 (spin) | 500 | V1Cl2O1 | 18.191 | 32 | −40.80848 |  | 0.0040 |
| VASP | r2scan+rvv10 (spin) | 500 | V2Cl4O2 | 18.191 | 39 | −81.61989 |  | 0.0721 |
| VASP | r2scan+rvv10 (spin) | 500 | V1Cl2O1 | 18.191 | 48 | −40.80841 |  | 0.0030 |
| VASP | r2scan+rvv10 (spin) | 500 | V2Cl4O2 | 18.191 | 32 | −81.60470 |  | 0.0013 |
| VASP | r2scan+rvv10 (spin) | 500 | V1Cl2O1 | 18.191 | 48 | −40.80882 |  | 0.0045 |
| VASP | r2scan+rvv10 (spin) | 500 | V2Cl4O2 | 18.191 | 26 | −81.61196 |  | 0.0690 |
| VASP | r2scan+rvv10 (spin) | 500 | V1Cl2O1 | 18.191 | 33 | −40.80819 |  | 0.0040 |
| VASP | r2scan+rvv10 (spin) | 500 | V2Cl4O2 | 18.191 | 25 | −81.61952 |  | 0.0019 |
| VASP | r2scan+rvv10 (spin) | 500 | V4Cl8O4 | 18.191 | 28 | −163.24463 |  | 0.1436 |
| VASP | r2scan+rvv10 (spin) | 500 | V1Cl2O1 | 18.191 | 59 | −40.80826 |  | 0.0030 |
| VASP | r2scan+rvv10 (spin) | 600 | V4Cl8O4 | 18.191 | 28 | −163.33868 | −0.003 | 0.1435 |
| VASP | r2scan+rvv10 (spin) | 500 | V1Cl2O1 | 20.496 | 40 | −40.75410 |  | 0.0167 |
| VASP | r2scan+rvv10 (spin) | 500 | V2Cl4O2 | 20.496 | 39 | −81.50440 |  | 0.0833 |
| VASP | r2scan+rvv10 (spin) | 500 | V1Cl2O1 | 20.496 | 48 | −40.75419 |  | 0.0162 |
| VASP | r2scan+rvv10 (spin) | 500 | V2Cl4O2 | 20.496 | 39 | −81.49617 |  | 0.0747 |
| VASP | r2scan+rvv10 (spin) | 500 | V1Cl2O1 | 20.496 | 49 | −40.75427 |  | 0.0172 |
| VASP | r2scan+rvv10 (spin) | 500 | V2O4 | 9.779 | 15 | −70.80992 |  | 0.0001 |
| VASP | r2scan+rvv10 (spin) | 600 | V2O4 | 9.656 | 24 | −70.82915 | 0.282 | 0.0129 |
| VASP | r2scan+rvv10 | 500 | V2O4 | 9.656 | 36 | −70.33132 |  | 0.1466 |
| VASP | r2scan+rvv10 (spin) | 500 | V2O4 | 9.656 | 36 | −70.79242 |  | 0.0370 |
| VASP | r2scan+rvv10 (spin) | 500 | V2O4 | 9.656 | 36 | −70.51815 |  | 0.0458 |
| VASP | r2scan+rvv10 (spin) | 500 | V4O8 | 9.656 | 20 | −141.09201 |  | 0.5440 |
| VASP | r2scan+rvv10 (spin) | 500 | V4O8 | 9.656 | 28 | −141.24445 |  | 0.0790 |
| VASP | r2scan+rvv10 (spin) | 500 | V4O8 | 9.656 | 18 | −141.09711 |  | 0.5009 |
| VASP | r2scan+rvv10 (spin) | 500 | V2O4 | 9.656 | 36 | −70.79461 |  | 0.0437 |
| VASP | r2scan+rvv10 (spin) | 600 | V4O8 | 9.644 | 15 | −141.08276 | 0.133 | 0.0161 |
| VASP | r2scan+rvv10 (spin) | 600 | V2O4 | 9.656 | 90 | −70.82967 | 0.245 | 0.0396 |
| VASP | r2scan+rvv10 (spin) | 600 | V4O8 | 9.644 | 50 | −141.08180 | 0.189 | 0.0176 |
| VASP | r2scan+rvv10 (spin) | 600 | V4O8 | 9.704 | 15 | −141.38358 | 0.290 | 0.0305 |
| VASP | r2scan+rvv10 (spin) | 600 | V4O8 | 9.704 | 30 | −141.38592 | 0.296 | 0.0263 |
| VASP | r2scan+rvv10 (spin) | 500 | V4Cl12O4 | 26.841 | 6 | −188.50292 |  | 1.0577 |
| VASP | r2scan+rvv10 | 600 | V4Cl12O4 | 24.741 | 5 | −188.71424 | −0.024 | 0.0235 |
| VASP | r2scan+rvv10 | 600 | V4Cl12O4 | 24.741 | 15 | −188.71661 | 0.037 | 0.0196 |
